# A swap for F1-2: Sr3Sn2Mo7O28

Its self-consistent runs, the preliminary ones and those for corrections included. Energies and band edges depend on the cutoff and k-points, and different programs and functionals share no zero. A gap that is reported also takes in k-points off these meshes
| Program | Functional | Cutoff (eV) | Cell | Å³/atom | k-points | Energy (eV) | Band edges on its mesh (eV) | Pressure (GPa) | Largest force (eV/Å) |
| --- | --- | --- | --- | --- | --- | --- | --- | --- | --- |
| Our DFT code | r2scan+rvv10 | 500 | Sr3Sn2Mo7O28 | 12.708 | 14 | −73428.53032 | 7.3710 9.9485 | −0.272 | 0.0909 |
| Our DFT code | r2scan+rvv10 | 500 | Sr3Sn2Mo7O28 | 12.701 | 14 | −73428.53162 | 7.3791 9.9685 | −0.009 | 0.0087 |
| Our DFT code | r2scan+rvv10 | 500 | Sr3Sn2Mo7O28 | 12.701 | 46 | −73428.53167 | 7.3791 9.9685 | −0.009 | 0.0087 |
| Our DFT code | r2scan+rvv10 | 500 | Sr9Sn6Mo21O84 | 12.701 | 6 | −220284.61157 | 7.5721 9.8916 | 0.019 | 0.0139 |
| Our DFT code | r2scan+rvv10 (spin) | 500 | Sr9Sn6Mo21O84 | 12.701 | 6 | −220284.61157 | 7.5721 9.8916 | 0.019 | 0.0138 |
| Our DFT code | r2scan+rvv10 | 500 | Sr9Sn6Mo21O84 | 12.701 | 6 | −220284.40573 | 7.9526 9.7645 | −0.070 | 0.0077 |
| Our DFT code | r2scan+rvv10 (spin) | 500 | Sr9Sn6Mo21O84 | 12.701 | 6 | −220284.40573 | 7.9527 9.7645 | −0.070 | 0.0077 |
| Our DFT code | r2scan+rvv10 | 500 | Sr9Sn6Mo21O84 | 12.701 | 6 | −220283.90912 | 7.4134 9.7341 | 0.089 | 0.0128 |
| Our DFT code | r2scan+rvv10 (spin) | 500 | Sr9Sn6Mo21O84 | 12.701 | 6 | −220283.90912 | 7.4134 9.7341 | 0.089 | 0.0128 |
| Our DFT code | r2scan+rvv10 | 500 | Sr3Sn2Mo7O28 | 12.701 | 28 | −73428.53172 | 7.3734 9.9726 | −0.009 | 0.0087 |
| Our DFT code | r2scan+rvv10 | 500 | Sr3Sn2Mo7O28 | 12.701 | 14 | −73428.53162 | 7.3791 9.9685 |  |  |
| Our DFT code | r2scan+rvv10 | 500 | Sr3Sn2Mo7O28 | 12.701 | 14 | −73428.53166 | 7.3607 9.9726 | −0.009 | 0.0088 |
| Our DFT code | r2scan+rvv10 | 500 | Sr9Sn6Mo21O84 | 12.701 | 10 | −220284.61185 | 7.5665 9.8921 | 0.020 | 0.0138 |
| Our DFT code | r2scan+rvv10 | 500 | Sr9Sn6Mo21O84 | 12.701 | 6 | −220285.59488 | 7.3606 9.9726 | −0.004 | 0.0136 |
